# A search for spin spirals for CrI3: Lu2Cr3I12F3

Its self-consistent runs, the preliminary ones and those for corrections included. Energies and band edges depend on the program, functional, cutoff and k-points. A gap that is reported also takes in k-points off these meshes
| Program | Functional | Cutoff (eV) | Cell | Å³/atom | k-points | Energy (eV) | Band edges on its mesh (eV) | Pressure (GPa) | Largest force (eV/Å) |
| --- | --- | --- | --- | --- | --- | --- | --- | --- | --- |
| Our DFT code | r2scan+rvv10 (spin) | 500 | Cr2I6 | 34.345 | 19 | −51924.55875 | 5.9488 7.4797 | −0.191 | 0.0254 |
| Our DFT code | r2scan+rvv10 (spin) | 500 | Cr4I12 | 34.345 | 10 | −103849.20174 | 5.9840 7.4528 | −0.177 | 0.0237 |
| Our DFT code | r2scan+rvv10 (spin) | 500 | Cr4I12 | 34.345 | 10 | −103849.11417 | 5.9467 7.4572 | −0.189 | 0.0262 |
| Our DFT code | r2scan+rvv10 (spin) | 500 | Cr4I12 | 34.345 | 26 | −103849.16680 | 5.9607 7.4084 | −0.189 | 0.0366 |
| Our DFT code | r2scan+rvv10 (spin) | 500 | Cr4I12 | 34.345 | 26 | −103849.13193 | 5.9710 7.4337 | −0.181 | 0.0381 |
| Our DFT code | r2scan+rvv10 (spin) | 500 | Cr4I12 | 34.345 | 26 | −103849.13552 | 5.9783 7.3844 | −0.184 | 0.0385 |
| Our DFT code | r2scan+rvv10 (spin) | 500 | Cr4I12 | 34.345 | 26 | −103849.16844 | 5.9637 7.3882 | −0.187 | 0.0350 |
| Our DFT code | r2scan+rvv10 (spin) | 500 | Cr8I24 | 34.345 | 5 | −207698.31691 | 5.9901 7.4112 | −0.181 | 0.0269 |
| Our DFT code | r2scan+rvv10 (spin) | 500 | Cr8I24 | 34.345 | 5 | −207698.33228 | 5.9854 7.4506 | −0.185 | 0.0252 |
| Our DFT code | r2scan+rvv10 (spin) | 500 | Cr2I6 | 34.345 | 19 | −51924.60800 | 6.0219 7.3473 | −0.176 | 0.0165 |
| Our DFT code | r2scan+rvv10 (spin) | 500 | Cr4I12 | 34.345 | 10 | −103849.21600 | 6.0219 7.3473 | −0.176 | 0.0165 |
| Our DFT code | r2scan+rvv10 (spin) | 500 | Cr4I12 | 34.345 | 26 | −103849.21599 | 6.0219 7.3498 | −0.176 | 0.0165 |
| Our DFT code | r2scan+rvv10 (spin) | 500 | Cr4I12 | 34.345 | 26 | −103849.21600 | 6.0219 7.3473 | −0.176 | 0.0165 |
| Our DFT code | r2scan+rvv10 (spin) | 500 | Cr8I24 | 34.345 | 5 | −207698.43201 | 6.0219 7.3473 | −0.176 | 0.0165 |
| Our DFT code | r2scan+rvv10 (non-collinear) | 500 | Cr6I18 | 34.345 | 18 | −155773.77753 | 5.9708 7.3499 |  |  |
| Our DFT code | r2scan+rvv10 (spin) | 500 | Cr2I6 | 34.345 | 50 | −51924.60796 | 6.0219 7.3466 | −0.176 | 0.0165 |

Further known sources of error: the PAW files or their frozen cores.
